# Local structure and the atoms' vibrations: Ge2Bi3Sb3F32, polymorph S76

The nominal charges in Ge2Bi3Sb3F32 are Ge +4, Bi +3, Sb +5 and F -1.

Local structure and the atoms' vibrations of polymorph S76: near contacts, from the learned potential's harmonic phonons
| Pair | Contacts in the primitive cell | Mean length (Å) | Static variance (Å²) | Thermal σ² at 20 K (Å²) | At 300 K | Range of lengths (Å) | Range of σ² at 300 K |
| --- | --- | --- | --- | --- | --- | --- | --- |
| Ge–F from 1.67 Å | 10 | 1.753 | 0.0033 | 0.0019 | 0.0024 | 1.666 to 1.833 | 0.0015 to 0.0034 |
| Ge–F from 2.21 Å | 1 | 2.211 | 0.0000 | 0.0056 | 0.0259 | 2.211 to 2.211 | 0.0259 to 0.0259 |
| Sb–F | 18 | 1.883 | 0.0010 | 0.0017 | 0.0020 | 1.836 to 1.926 | 0.0015 to 0.0024 |
| Bi–F | 22 | 2.370 | 0.0285 | 0.0034 | 0.0104 | 1.997 to 2.627 | 0.0021 to 0.0185 |

The atoms' vibrations in S76, where β is the reduced partition function ratio for a nominal isotope one unit heavier than the element's mean mass
| Element | Kinetic energy at 300 K (meV) | Mean force constant (N/m) | 1000 ln β per mass unit at 300 K | At 600 K |
| --- | --- | --- | --- | --- |
| F | 48.61 | 166 | 19.01 | 5.16 |
| Ge | 48.81 | 664 | 5.27 | 1.45 |
| Sb | 46.60 | 855 | 2.46 | 0.67 |
| Bi | 40.07 | 223 | 0.24 | 0.06 |

Limits and warnings
The motion is harmonic, so the peaks are symmetric. These values have no error bar of their own.
With the force constants interpolated between the supercell's own wave vectors, S76 has imaginary modes down to 0.29i THz, which are left out of any sum that meets them. At q = (1/6, 0, 1/6) in the conventional cell's reciprocal axes, interpolation gives 0.29i THz, and a supercell that holds that wave vector gives 0.40 THz. So that mode is an artefact of the interpolation.
In S76 53% of the rms force at 600 K isn't harmonic, so its values at that temperature and above are rough.
No separate long-range electric term is added to the phonons, so the splitting of longitudinal from transverse optical modes is missing at Γ and rough near it.

Wall time and hardware
The phonons, the pair distributions and the neutron spectra together, in the learned potential, for S76 (40 atoms in the cell): 64 s on one H100 and 20 CPU cores, both shared with up to five other calculations.
